# A search for the first reaction for S2: Ga2Sb5F21

Its self-consistent runs, the preliminary ones and those for corrections included. Energies and band edges depend on the cutoff and k-points, and different programs and functionals share no zero
| Program | Functional | Cutoff (eV) | Cell | Å³/atom | k-points | Energy (eV) | Pressure (GPa) | Largest force (eV/Å) |
| --- | --- | --- | --- | --- | --- | --- | --- | --- |
| VASP | r2scan+rvv10 (spin) | 500 | Ga2F6 | 11.514 | 13 | −62.15331 |  | 0.0477 |
| VASP | r2scan+rvv10 | 600 | Ga2F6 | 11.168 | 10 | −62.16987 | −0.005 | 0.0019 |
| VASP | r2scan+rvv10 | 600 | Ga2F6 | 11.168 | 32 | −62.17034 | −0.068 | 0.0022 |
| VASP | r2scan+rvv10 (spin) | 500 | Sb2F6 | 16.070 | 14 | −87.51770 |  | 0.1618 |
| VASP | r2scan+rvv10 | 600 | Sb2F6 | 15.510 | 12 | −87.50098 | 0.102 | 0.0138 |
| VASP | r2scan+rvv10 | 600 | Sb2F6 | 15.510 | 40 | −87.50166 | 0.023 | 0.0176 |
| VASP | r2scan+rvv10 | 600 | F1H1 | 975.000 | 1 | −9.02222 | 0.001 | 0.0003 |
| VASP | r2scan+rvv10 | 600 | F1H1 | 975.000 | 1 | −9.02222 | 0.001 | 0.0004 |
| VASP | r2scan+rvv10 (spin) | 500 | F2H2 | 8.729 | 34 | −19.13009 |  | 0.0816 |
| VASP | r2scan+rvv10 | 600 | F2H2 | 8.233 | 24 | −19.13858 | 0.003 | 0.0064 |
| VASP | r2scan+rvv10 | 600 | F2H2 | 8.233 | 111 | −19.13857 | −0.187 | 0.0071 |
| VASP | r2scan+rvv10 (spin) | 500 | H2F2 | 8.639 | 32 | −18.93168 |  | 0.0979 |
| VASP | r2scan+rvv10 | 600 | H2F2 | 8.306 | 26 | −18.95907 | −0.050 | 0.0143 |
| VASP | r2scan+rvv10 | 600 | H2F2 | 8.257 | 26 | −18.95907 | 0.103 | 0.0129 |
| VASP | r2scan+rvv10 | 600 | H2F2 | 8.257 | 117 | −18.95914 | −0.075 | 0.0130 |
| VASP | r2scan+rvv10 (spin) | 500 | H2F2 | 9.054 | 32 | −18.94244 |  | 0.0655 |
| VASP | r2scan+rvv10 | 600 | H2F2 | 8.271 | 26 | −18.95909 | 0.004 | 0.0004 |
| VASP | r2scan+rvv10 | 600 | H2F2 | 8.287 | 26 | −18.95884 | −0.005 | 0.0007 |
| VASP | r2scan+rvv10 | 600 | H2F2 | 8.287 | 117 | −18.95887 | −0.186 | 0.0006 |
| VASP | r2scan+rvv10 (spin) | 500 | Sb1H7F12 | 10.900 | 10 | −120.78759 |  | 1.0289 |
| VASP | r2scan+rvv10 | 600 | Sb1H7F12 | 9.833 | 7 | −121.08916 | −0.073 | 0.0177 |
| VASP | r2scan+rvv10 | 600 | Sb1H7F12 | 9.833 | 33 | −121.09040 | −0.062 | 0.0172 |
